# A molecule's splitting by DFT for S1: CaNi5Sn3

Its self-consistent runs, the preliminary ones and those for corrections included. Energies and band edges depend on the cutoff and k-points, and different programs and functionals share no zero. A gap that is reported also takes in k-points off these meshes
| Program | Functional | Cutoff (eV) | Cell | Å³/atom | k-points | Energy (eV) | Band edges on its mesh (eV) | Pressure (GPa) | Largest force (eV/Å) |
| --- | --- | --- | --- | --- | --- | --- | --- | --- | --- |
| Our DFT code | r2scan | 500 | Ca2Ni10Sn6 | 16.226 | 12 | −98333.08523 |  | 1.389 | 0.0646 |
| Our DFT code | r2scan | 500 | Ca2Ni10Sn6 | 16.419 | 25 | −98333.15761 |  | 0.004 | 0.0026 |
| Our DFT code | r2scan | 500 | Ca2Ni10Sn6 | 16.419 | 49 | −98333.16447 |  | 0.009 | 0.0160 |
| Our DFT code | r2scan | 500 | Sn6Ni10Ca2 | 47.984 | 15 | −98328.27822 |  | −0.467 | 0.0103 |
| Our DFT code | r2scan | 500 | O1C1 | 975.000 | 1 | −818.32681 | −9.3631 −1.5575 | 0.000 | 0.0030 |
| Our DFT code | r2scan | 500 | Sn12Ni20Ca4 | 47.984 | 4 | −196656.44605 |  | −0.457 | 0.0454 |
| Our DFT code | r2scan | 500 | Sn12Ni20Ca4 | 47.984 | 9 | −196656.57230 |  | −0.468 | 0.0113 |
| Our DFT code | r2scan | 500 | Sn12Ni20Ca4 | 47.984 | 5 | −196656.44761 |  | −0.483 | 0.0431 |
| Our DFT code | r2scan | 500 | Sn12Ni20Ca4 | 47.984 | 4 | −196656.44724 |  | −0.480 | 0.0434 |
